# A search for the first reaction for S15: Y2Ti3Pb3H30

Its self-consistent runs, the preliminary ones and those for corrections included. Energies and band edges depend on the cutoff and k-points, and different programs and functionals share no zero
| Program | Functional | Cutoff (eV) | Cell | Å³/atom | k-points | Energy (eV) | Pressure (GPa) | Largest force (eV/Å) |
| --- | --- | --- | --- | --- | --- | --- | --- | --- |
| VASP | r2scan+rvv10 (spin) | 500 | H2 | 11.780 | 30 | −6.81535 |  | 0.0908 |
| VASP | r2scan+rvv10 | 600 | H2 | 12.342 | 18 | −6.82594 | −0.005 | 0.0026 |
| VASP | r2scan+rvv10 | 600 | H2 | 92.853 | 18 | −6.81724 | 0.263 | 0.1970 |
| VASP | r2scan+rvv10 | 600 | H2 | 10.020 | 6 | −6.82759 | 0.105 | 0.0569 |
| VASP | r2scan+rvv10 | 600 | H2 | 15.795 | 22 | −6.82385 | 0.030 | 0.0083 |
| VASP | r2scan+rvv10 | 600 | H2 | 11.696 | 18 | −6.82570 | −0.004 | 0.0037 |
| VASP | r2scan+rvv10 (spin) | 500 | Ti1H2 | 7.190 | 30 | −23.39856 |  | 0.0000 |
| VASP | r2scan+rvv10 | 600 | Ti1H2 | 7.049 | 40 | −23.42828 | −0.040 | 0.0000 |
| VASP | r2scan+rvv10 (spin) | 500 | Ti1H2 | 7.049 | 102 | −23.41273 |  | 0.0000 |
| VASP | r2scan+rvv10 | 500 | Ti1H2 | 7.049 | 102 | −23.41273 |  | 0.0000 |
| VASP | r2scan+rvv10 | 600 | Ti1H2 | 7.049 | 405 | −23.43035 | 0.011 | 0.0000 |
| VASP | r2scan+rvv10 (spin) | 500 | Y6H18 | 9.594 | 6 | −199.47806 |  | 0.0717 |
| VASP | r2scan+rvv10 | 600 | Y6H18 | 9.476 | 12 | −199.57973 | 0.034 | 0.0033 |
| VASP | r2scan+rvv10 | 600 | Y6H18 | 9.476 | 32 | −199.58255 | −0.078 | 0.0027 |
| VASP | r2scan+rvv10 (spin) | 500 | H4 | 16.113 | 15 | −13.61795 |  | 0.0800 |
| VASP | r2scan+rvv10 | 600 | H4 | 82.450 | 12 | −13.63370 | 0.179 | 0.0944 |
| VASP | r2scan+rvv10 (spin) | 500 | H4 | 13.946 | 24 | −13.63070 |  | 0.0919 |
| VASP | r2scan+rvv10 | 600 | H4 | 11.521 | 16 | −13.65657 | 0.006 | 0.0059 |
| VASP | r2scan+rvv10 | 600 | H4 | 12.553 | 18 | −13.65714 | 0.002 | 0.0015 |
| VASP | r2scan+rvv10 | 600 | H4 | 12.553 | 80 | −13.65718 | −0.217 | 0.0014 |
| VASP | r2scan+rvv10 (spin) | 500 | Ti3N2H2 | 8.397 | 14 | −79.45880 |  | 0.0532 |
| VASP | r2scan+rvv10 | 600 | Ti3N2H2 | 8.335 | 20 | −79.45937 | 0.056 | 0.0112 |
| VASP | r2scan+rvv10 (spin) | 500 | Ti3N2H2 | 8.335 | 49 | −79.45371 |  | 0.1446 |
| VASP | r2scan+rvv10 | 500 | Ti3N2H2 | 8.335 | 49 | −79.45371 |  | 0.1442 |
| VASP | r2scan+rvv10 | 600 | Ti3N2H2 | 8.335 | 88 | −79.48367 | −0.037 | 0.1492 |
| VASP | r2scan+rvv10 (spin) | 500 | Ti2N1H2 | 8.010 | 24 | −51.51125 |  | 0.1434 |
| VASP | r2scan+rvv10 | 600 | Ti2N1H2 | 7.961 | 31 | −51.52682 | 0.038 | 0.0144 |
| VASP | r2scan+rvv10 (spin) | 500 | Ti2N1H2 | 7.961 | 82 | −51.48353 |  | 0.0999 |
| VASP | r2scan+rvv10 | 500 | Ti2N1H2 | 7.961 | 82 | −51.48352 |  | 0.1016 |
| VASP | r2scan+rvv10 | 600 | Ti2N1H2 | 7.961 | 147 | −51.51420 | 0.127 | 0.1562 |
